# Phonons of S117 in DFT: KLuBr4

Calculated with VASP (r²SCAN+rVV10) and phonopy.

## The displacements

| Run | Atom | Displacement (Å) | Energy above the undisplaced cell (meV) | Restoring force over displacement (eV/Å²) | Electronic steps |
| --- | --- | --- | --- | --- | --- |
| 1 | K 1 | 0.0200 0.0000 0.0000 | 0.28 | 1.644 | 18 |
| 2 | K 1 | 0.0000 0.0200 0.0000 | 0.31 | 1.789 | 18 |
| 3 | K 1 | 0.0000 0.0000 0.0200 | 0.10 | 1.505 | 17 |
| 4 | Br 9 | 0.0200 0.0000 0.0000 | 0.32 | 1.603 | 19 |
| 5 | Br 9 | 0.0000 0.0200 0.0000 | 0.46 | 2.205 | 18 |
| 6 | Br 9 | 0.0000 0.0000 0.0200 | 0.96 | 5.656 | 15 |
| 7 | Br 10 | 0.0200 0.0000 0.0000 | 1.28 | 6.107 | 18 |
| 8 | Br 10 | 0.0000 0.0200 0.0000 | 1.08 | 5.449 | 17 |
| 9 | Br 10 | 0.0000 0.0000 0.0200 | 0.36 | 1.375 | 16 |
| 10 | Br 13 | 0.0200 0.0000 0.0000 | 1.24 | 5.918 | 17 |
| 11 | Br 13 | 0.0000 0.0200 0.0000 | 1.12 | 5.666 | 18 |
| 12 | Br 13 | 0.0000 0.0000 0.0200 | 0.27 | 1.301 | 18 |
| 13 | Br 14 | 0.0200 0.0000 0.0000 | 0.72 | 3.716 | 17 |
| 14 | Br 14 | 0.0000 0.0200 0.0000 | 0.53 | 2.306 | 15 |
| 15 | Br 14 | 0.0000 0.0000 0.0200 | 1.32 | 5.967 | 17 |
| 16 | Lu 41 | 0.0200 0.0000 0.0000 | 1.44 | 7.399 | 18 |
| 17 | Lu 41 | 0.0000 0.0200 0.0000 | 1.30 | 6.439 | 19 |
| 18 | Lu 41 | 0.0000 0.0000 0.0200 | 1.76 | 9.645 | 18 |
| 19 | K 1 | −0.0200 0.0000 0.0000 | 0.31 | 1.643 | 18 |
| 20 | K 1 | 0.0000 −0.0200 0.0000 | 0.35 | 1.789 | 17 |
| 21 | K 1 | 0.0000 0.0000 −0.0200 | 0.46 | 1.533 | 17 |
| 22 | Br 9 | −0.0200 0.0000 0.0000 | 0.27 | 1.623 | 17 |
| 23 | Br 9 | 0.0000 −0.0200 0.0000 | 0.37 | 2.211 | 18 |
| 24 | Br 9 | 0.0000 0.0000 −0.0200 | 1.31 | 5.963 | 18 |
| 25 | Br 10 | −0.0200 0.0000 0.0000 | 1.07 | 5.914 | 17 |
| 26 | Br 10 | 0.0000 −0.0200 0.0000 | 1.09 | 5.606 | 17 |
| 27 | Br 10 | 0.0000 0.0000 −0.0200 | 0.16 | 1.457 | 19 |
| 28 | Br 13 | −0.0200 0.0000 0.0000 | 1.03 | 5.738 | 18 |
| 29 | Br 13 | 0.0000 −0.0200 0.0000 | 1.08 | 5.539 | 17 |
| 30 | Br 13 | 0.0000 0.0000 −0.0200 | 0.21 | 1.409 | 18 |
| 31 | Br 14 | −0.0200 0.0000 0.0000 | 0.68 | 3.518 | 18 |
| 32 | Br 14 | 0.0000 −0.0200 0.0000 | 0.41 | 2.298 | 18 |
| 33 | Br 14 | 0.0000 0.0000 −0.0200 | 0.98 | 5.727 | 17 |
| 34 | Lu 41 | −0.0200 0.0000 0.0000 | 1.46 | 7.093 | 18 |
| 35 | Lu 41 | 0.0000 −0.0200 0.0000 | 1.22 | 6.544 | 17 |
| 36 | Lu 41 | 0.0000 0.0000 −0.0200 | 2.00 | 9.139 | 18 |

## The run that the report quotes

```
DAV:  12    -0.879562185942E+03   -0.62005E-04   -0.70050E-04  2808   0.169E-01    0.134E-02
DAV:  13    -0.879562281338E+03   -0.95396E-04   -0.82096E-04  2904   0.558E-02    0.125E-02
DAV:  14    -0.879562303062E+03   -0.21723E-04   -0.81333E-05  2144   0.720E-02    0.151E-02
DAV:  15    -0.879562327137E+03   -0.24075E-04   -0.25001E-05  2328   0.393E-02    0.137E-02
DAV:  16    -0.879562330811E+03   -0.36748E-05   -0.13937E-05  2184   0.690E-02    0.730E-03
DAV:  17    -0.879562335904E+03   -0.50929E-05   -0.17468E-05  1912   0.174E-02    0.604E-03
DAV:  18    -0.879562334863E+03    0.10417E-05   -0.52470E-06  1712   0.149E-02
   1 F= -.87956233E+03 E0= -.87956233E+03  d E =-.447877E-33
```

```
  FREE ENERGIE OF THE ION-ELECTRON SYSTEM (eV)
  ---------------------------------------------------
  free  energy   TOTEN  =      -879.56233486 eV

  energy  without entropy=     -879.56233486  energy(sigma->0) =     -879.56233486
 POSITION                                       TOTAL-FORCE (eV/Angst)
 -----------------------------------------------------------------------------------
      6.33724      6.70241     13.17158         0.004402      0.004331      0.003406
      6.57312      2.30088     13.17158         0.002744     -0.001241      0.003451
      2.26967      2.30088     15.72356        -0.003461     -0.003615     -0.003275
      2.03379      6.70241     15.72356        -0.002453      0.005479     -0.003578
      6.57312      2.10066      3.53987        -0.000921     -0.000899      0.010827
      6.33724      6.50219      3.53987         0.000442     -0.001506      0.010842
      2.03379      6.50219      6.09185         0.002000     -0.004423     -0.002783
      2.26967      2.10066      6.09185         0.000188      0.002137     -0.003002
      0.59060      0.18533     13.91492         0.000757     -0.002601      0.004748
      4.88484      2.79576     17.67914         0.000545      0.000317     -0.006267
      0.58139      2.79576     11.21600         0.003024     -0.000166      0.013314
      4.89405      0.18533     14.98022        -0.000645     -0.002407     -0.000975
      4.91981      6.13152     17.25213        -0.000283     -0.001440     -0.002049
      2.84999      0.01656     18.17456         0.001951     -0.000960     -0.004400
      0.61636      6.13152     11.64301        -0.004966      0.001045      0.008620
      8.01631      4.58687     14.98022         0.000022     -0.002413     -0.001799
      7.15344      0.01656     10.72058         0.003071     -0.001534      0.006351
      5.75692      4.41809     10.72058        -0.004189     -0.000312      0.017068
      3.71286      4.58687     13.91492         0.018617      0.000567      0.071239
      1.45347      4.41809     18.17456        -0.001890     -0.000868     -0.005494
      7.99055      1.72999     17.25213        -0.000768      0.000704     -0.000422
      8.02552      7.19729     17.67914        -0.001179     -0.001444     -0.005410
      3.72207      7.19729     11.21600        -0.000459     -0.002612      0.013085
      3.68710      1.72999     11.64301         0.002703     -0.002407      0.008441
      0.59060      4.21620      4.28320         0.000523      0.002406     -0.004228
      4.91981      7.07308      7.62042         0.003777      0.003258      0.000027
      0.61636      7.07308      2.01129         0.001521      0.000086     -0.001311
      4.89405      4.21620      5.34851         0.002619      0.002172     -0.004619
      4.88484      1.60578      8.04743         0.004206     -0.002526     -0.003981
      2.84999      4.38498      8.54285         0.012328      0.002342      0.062988
      0.58139      1.60578      1.58428         0.001543      0.000590      0.003598
      8.01631      8.61774      5.34851        -0.000103      0.002389     -0.001606
      7.15344      4.38498      1.08887         0.001300      0.001007     -0.002754
      5.75692      8.78651      1.08887        -0.001475      0.000976     -0.001909
      3.71286      8.61774      4.28320        -0.000546      0.002454     -0.003948
      1.45347      8.78651      8.54285        -0.001437      0.000987      0.003962
      8.02552      6.00731      8.04743        -0.000775      0.002667     -0.003674
      7.99055      2.67155      7.62042        -0.000330     -0.002062      0.000324
      3.68710      2.67155      2.01129        -0.001266     -0.000356     -0.001459
      3.72207      6.00731      1.58428        -0.001203      0.000956      0.003480
      2.85718      4.45689     11.32253        -0.017099     -0.005618     -0.183562
      7.16064      4.45689     17.59261         0.001137     -0.003847     -0.001639
      5.74972      0.05535     17.59261         0.001502     -0.002394     -0.003837
      1.44627      0.05535     11.30253        -0.000902     -0.001376     -0.000851
      2.85718      8.74772      1.67081        -0.000895      0.003120      0.016361
      7.16064      8.74772      7.96090        -0.004991      0.002697     -0.013133
      5.74972      4.34618      7.96090        -0.019662      0.003500     -0.007161
      1.44627      4.34618      1.67081         0.000977      0.002842      0.016993
 -----------------------------------------------------------------------------------
    total drift:                               -0.003675      0.001303     -0.007168
```

## Frequencies at the wave vectors that the supercell holds, in THz
